# A shear to the peak of the stress for F1-1: LiScAlPbBr9

Its self-consistent runs. A gap that is reported also takes in k-points off these meshes
| Program | Functional | Cutoff (eV) | Cell | Å³/atom | k-points | Energy (eV) | Band edges on its mesh (eV) | Pressure (GPa) | Largest force (eV/Å) |
| --- | --- | --- | --- | --- | --- | --- | --- | --- | --- |
| Our DFT code | r2scan+rvv10 | 500 | Li2Pb2Sc2Al2Br18 | 31.012 | 13 | −79890.57485 | 1.8053 5.2527 | −0.068 | 0.0014 |
| Our DFT code | r2scan+rvv10 | 500 | Li2Pb2Sc2Al2Br18 | 31.322 | 13 | −79890.56481 | 1.7116 5.1618 | −0.196 | 0.0008 |
| Our DFT code | r2scan+rvv10 | 500 | Li2Pb2Sc2Al2Br18 | 31.322 | 13 | −79890.56659 | 1.6933 5.1539 | −0.179 | 0.0023 |
| Our DFT code | r2scan+rvv10 | 500 | Li2Pb2Sc2Al2Br18 | 31.322 | 13 | −79890.56585 | 1.7003 5.1549 | −0.191 | 0.0014 |
| Our DFT code | r2scan+rvv10 | 500 | Li2Pb2Sc2Al2Br18 | 31.012 | 13 | −79890.57454 | 1.8025 5.2557 | −0.061 | 0.0012 |
| Our DFT code | r2scan+rvv10 | 500 | Li2Pb2Sc2Al2Br18 | 31.012 | 13 | −79890.57302 | 1.8040 5.2545 | −0.049 | 0.0012 |
| Our DFT code | r2scan+rvv10 | 500 | Li2Pb2Sc2Al2Br18 | 30.826 | 13 | −79890.57600 | 1.8688 5.3119 | 0.005 | 0.0020 |
| Our DFT code | r2scan+rvv10 | 500 | Li2Pb2Sc2Al2Br18 | 30.839 | 13 | −79890.57601 | 1.8643 5.3080 | 0.001 | 0.0013 |
| Our DFT code | r2scan+rvv10 | 500 | Li2Pb2Sc2Al2Br18 | 30.326 | 13 | −79890.53529 | 2.0381 5.4604 | 0.229 | 0.0017 |
| Our DFT code | r2scan+rvv10 | 500 | Li2Pb2Sc2Al2Br18 | 31.330 | 13 | −79890.53749 | 1.6926 5.1447 | −0.181 | 0.0014 |
| Our DFT code | r2scan+rvv10 | 500 | Li2Pb2Sc2Al2Br18 | 30.883 | 13 | −79890.54561 | 1.8436 5.2855 | −0.011 | 0.0012 |
| Our DFT code | r2scan+rvv10 | 500 | Li2Pb2Sc2Al2Br18 | 30.850 | 13 | −79890.54579 | 1.8549 5.2967 | 0.004 | 0.0010 |
| Our DFT code | r2scan+rvv10 | 500 | Li2Pb2Sc2Al2Br18 | 30.852 | 13 | −79890.54582 | 1.8545 5.2970 | 0.004 | 0.0012 |
| Our DFT code | r2scan+rvv10 | 500 | Li2Pb2Sc2Al2Br18 | 30.860 | 13 | −79890.54583 | 1.8513 5.2942 | 0.001 | 0.0019 |
| Our DFT code | r2scan+rvv10 | 500 | Li2Pb2Sc2Al2Br18 | 30.886 | 13 | −79890.46480 | 1.8381 5.2796 | 0.054 | 0.0016 |
| Our DFT code | r2scan+rvv10 | 500 | Li2Pb2Sc2Al2Br18 | 31.043 | 13 | −79890.47222 | 1.7883 5.2357 | 0.001 | 0.0023 |
| Our DFT code | r2scan+rvv10 | 500 | Li2Pb2Sc2Al2Br18 | 31.261 | 13 | −79890.48960 | 1.7225 5.1764 | −0.071 | 0.0008 |
| Our DFT code | r2scan+rvv10 | 500 | Li2Pb2Sc2Al2Br18 | 31.298 | 13 | −79890.49848 | 1.7123 5.1669 | −0.090 | 0.0014 |
| Our DFT code | r2scan+rvv10 | 500 | Li2Pb2Sc2Al2Br18 | 31.149 | 13 | −79890.50150 | 1.7633 5.2132 | −0.035 | 0.0018 |
| Our DFT code | r2scan+rvv10 | 500 | Li2Pb2Sc2Al2Br18 | 31.037 | 13 | −79890.50260 | 1.8005 5.2489 | 0.004 | 0.0019 |
| Our DFT code | r2scan+rvv10 | 500 | Li2Pb2Sc2Al2Br18 | 31.047 | 13 | −79890.50262 | 1.7970 5.2459 | 0.001 | 0.0017 |
| Our DFT code | r2scan+rvv10 | 500 | Li2Pb2Sc2Al2Br18 | 30.850 | 13 | −79890.56500 | 1.8580 5.3006 | −0.004 | 0.0019 |
| Our DFT code | r2scan+rvv10 | 500 | Li2Pb2Sc2Al2Br18 | 30.833 | 13 | −79890.56503 | 1.8631 5.3054 | 0.002 | 0.0017 |
| Our DFT code | r2scan+rvv10 | 500 | Li2Pb2Sc2Al2Br18 | 30.873 | 13 | −79890.50994 | 1.8429 5.2862 | 0.022 | 0.0010 |
| Our DFT code | r2scan+rvv10 | 500 | Li2Pb2Sc2Al2Br18 | 30.938 | 13 | −79890.51114 | 1.8217 5.2682 | 0.003 | 0.0011 |
| Our DFT code | r2scan+rvv10 | 500 | Li2Pb2Sc2Al2Br18 | 31.000 | 13 | −79890.51278 | 1.8028 5.2539 | −0.009 | 0.0012 |
| Our DFT code | r2scan+rvv10 | 500 | Li2Pb2Sc2Al2Br18 | 31.016 | 13 | −79890.51365 | 1.7982 5.2520 | −0.008 | 0.0008 |
| Our DFT code | r2scan+rvv10 | 500 | Li2Pb2Sc2Al2Br18 | 31.022 | 13 | −79890.51416 | 1.7971 5.2532 | −0.002 | 0.0008 |
| Our DFT code | r2scan+rvv10 | 500 | Li2Pb2Sc2Al2Br18 | 31.026 | 13 | −79890.51426 | 1.7958 5.2526 | −0.001 | 0.0016 |
| Our DFT code | r2scan+rvv10 | 500 | Li2Pb2Sc2Al2Br18 | 30.846 | 13 | −79890.55635 | 1.8576 5.2992 | −0.000 | 0.0021 |
| Our DFT code | r2scan+rvv10 | 500 | Li2Pb2Sc2Al2Br18 | 30.878 | 13 | −79890.52932 | 1.8433 5.2873 | 0.007 | 0.0017 |
| Our DFT code | r2scan+rvv10 | 500 | Li2Pb2Sc2Al2Br18 | 30.900 | 13 | −79890.52950 | 1.8362 5.2814 | 0.000 | 0.0020 |
| Our DFT code | r2scan+rvv10 | 500 | Li2Pb2Sc2Al2Br18 | 30.915 | 13 | −79890.52971 | 1.8313 5.2786 | −0.001 | 0.0018 |
